# A swap for S79: NaFeCuO2

Its self-consistent runs, the preliminary ones and those for corrections included. Energies and band edges depend on the program, functional, cutoff and k-points. A gap that is reported also takes in k-points off these meshes
| Program | Functional | Cutoff (eV) | Cell | Å³/atom | k-points | Energy (eV) | Band edges on its mesh (eV) | Pressure (GPa) | Largest force (eV/Å) |
| --- | --- | --- | --- | --- | --- | --- | --- | --- | --- |
| Our DFT code | r2scan+rvv10 (spin) | 500 | Na4Cu4Fe4O8 | 11.994 | 14 | −54963.13787 | 9.9703 10.4593 | 0.274 | 0.0434 |
| Our DFT code | r2scan+rvv10 (spin) | 500 | Na4Cu4Fe4O8 | 12.072 | 24 | −54963.14130 | 9.8009 10.4283 | 0.001 | 0.0015 |
| Our DFT code | r2scan+rvv10 (spin) | 500 | Na4Cu4Fe4O8 | 12.072 | 46 | −54963.14130 | 9.8690 10.3836 | 0.002 | 0.0014 |
| Our DFT code | r2scan+rvv10 (spin) | 500 | Na4Cu4Fe4O8 | 12.072 | 40 | −54963.14137 | 9.8344 10.4286 | 0.000 | 0.0015 |
| Our DFT code | r2scan+rvv10 (spin) | 500 | Na24Fe24Cu24O48 | 12.072 | 4 | −329777.53945 | 9.8657 10.2891 | −0.189 | 0.0057 |
| Our DFT code | r2scan+rvv10 (spin) | 500 | Na24Fe24Cu24O48 | 12.072 | 4 | −329777.82031 | 9.8671 10.3808 | −0.210 | 0.4397 |
| Our DFT code | r2scan+rvv10 (spin) | 500 | Na24Fe24Cu24O48 | 12.072 | 4 | −329777.90955 | 9.8605 10.3689 | −0.162 | 0.0015 |
| Our DFT code | r2scan+rvv10 (spin) | 500 | Na4Cu4Fe4O8 | 12.072 | 18 | −54963.14141 | 9.8690 10.3836 | 0.001 | 0.0015 |
| Our DFT code | r2scan+rvv10 (spin) | 500 | Na4Cu4Fe4O8 | 12.072 | 40 | −54963.14137 | 9.8344 10.4286 |  |  |
| Our DFT code | r2scan+rvv10 (spin) | 500 | Na24Fe24Cu24O48 | 12.072 | 4 | −329777.51378 | 9.9231 10.3516 | −0.263 | 0.0185 |
| Our DFT code | r2scan+rvv10 (spin) | 500 | Na24Fe24Cu24O48 | 12.072 | 4 | −329777.65601 | 9.8815 10.3567 | −0.276 | 0.6299 |
| Our DFT code | r2scan+rvv10 (spin) | 500 | Na24Fe24Cu24O48 | 12.072 | 4 | −329777.81666 | 9.8592 10.3669 | −0.196 | 0.0082 |
| Our DFT code | r2scan+rvv10 (spin) | 500 | Na24Fe24Cu24O48 | 12.072 | 5 | −329776.66883 |  |  | 0.4137 |
| Our DFT code | r2scan+rvv10 (spin) | 500 | Na24Fe24Cu24O48 | 12.072 | 5 | −329776.66862 |  |  | 0.4138 |
| Our DFT code | r2scan+rvv10 (spin) | 500 | Na4Cu4Fe4O8 | 12.072 | 54 | −54963.14129 | 9.8690 10.3835 | 0.001 | 0.0014 |
| Our DFT code | r2scan+rvv10 (spin) | 500 | Na24Fe24Cu24O48 | 12.072 | 14 | −329777.90880 | 9.8606 10.3689 | −0.162 | 0.0016 |
| Our DFT code | r2scan+rvv10 (spin) | 500 | Na24Fe24Cu24O48 | 12.072 | 14 | −329777.81590 | 9.8592 10.3668 | −0.196 | 0.0085 |
| Our DFT code | r2scan+rvv10 (spin) | 500 | Na24Cu24Fe24O48 | 12.072 | 4 | −329778.84811 | 9.8703 10.3817 | −0.003 | 0.0109 |
